# Searches of neighbouring compositions: MnSnOF6

DFT here is VASP in r²SCAN+rVV10. “The potential” is a learned interatomic potential.

SnOF2, as DFT relaxed it:
Cmcm; a 4.097, b 12.533, c 3.920, α 90.0, β 90.0, γ 90.0
Sn 4c 0.500 0.897 0.250
O 4c 0.500 0.935 0.750
F 4c 0.000 0.906 0.250
F 4c 0.000 0.755 0.750
Sn has 6 O/F at 1.91–2.11 Å.

The relaxation of SnOF2 on the coarser k-mesh, printed by the script:
step  energy/eV  volume/Å³  force/(eV/Å)  pressure/GPa  cycles
   1  -90.39827     99.855        0.4797         3.525       8
   2  -90.39805    101.863        0.4504         2.135      13
   3  -90.42668    100.462        0.0428         0.296      12
   4  -90.42715    100.628        0.0051             0      14

VASP's OSZICAR for SnOF2, on the final 6×6×4 k-mesh:
       N       E                     dE             d eps       ncg     rms          rms(c)
DAV:   1    -0.905135290486E+02   -0.90514E+02   -0.33771E+00  9248   0.484E+01    0.280E+00
DAV:   2    -0.904237614870E+02    0.89768E-01   -0.36207E-01  9872   0.228E+01    0.208E+00
DAV:   3    -0.904283202051E+02   -0.45587E-02   -0.52994E-02  8520   0.213E+00    0.113E+00
DAV:   4    -0.904283672173E+02   -0.47012E-04   -0.86605E-03  9816   0.405E+00    0.370E-01
DAV:   5    -0.904279292152E+02    0.43800E-03   -0.24194E-03  9512   0.131E+00    0.933E-02
DAV:   6    -0.904279305325E+02   -0.13173E-05   -0.51925E-04  9704   0.273E-01    0.256E-02
DAV:   7    -0.904279271822E+02    0.33502E-05   -0.16470E-05  6864   0.761E-02    0.136E-02
DAV:   8    -0.904279273932E+02   -0.21094E-06   -0.87527E-06  5576   0.441E-02
   1 F= -.90427927E+02 E0= -.90427927E+02  d E =-.425469E-31

Mn2OF6, as DFT relaxed it:
I-4; a 7.229, b 7.229, c 10.555, α 90.0, β 90.0, γ 90.0
Mn 8g 0.250 0.001 0.375
O 4e 0.500 0.500 0.443
F 8g 0.179 0.307 0.741
F 4e 0.000 0.000 0.680
F 4f 0.000 0.500 0.566
F 8g 0.818 0.194 0.509
Mn has 6 F at 1.83–2.05 Å; O–O contacts of 1.21 Å.

The relaxation of Mn2OF6 on the coarser k-mesh, printed by the script:
step   energy/eV  volume/Å³  force/(eV/Å)  pressure/GPa  cycles
   1  -154.92411    274.334         0.232         0.612      23
   2    -154.914    279.858        0.2139        -0.352      18
   3  -154.94485    275.206         0.066         0.059      15
   4  -154.94655    275.214        0.0145         0.128      11
   5  -154.94403    276.013        0.0454        -0.239      14
   6   -154.9466      275.8         0.004        -0.036      11

VASP's OSZICAR for Mn2OF6, on the final 4×4×5 k-mesh:
       N       E                     dE             d eps       ncg     rms          rms(c)
DAV:   1     0.437815705606E+04    0.43782E+04   -0.75714E+04 20848   0.226E+03
DAV:   2     0.817694440569E+03   -0.35605E+04   -0.33719E+04 23888   0.113E+03
DAV:   3    -0.712407101480E+02   -0.88894E+03   -0.81821E+03 33128   0.669E+02
DAV:   4    -0.228349918405E+03   -0.15711E+03   -0.14793E+03 34552   0.327E+02
DAV:   5    -0.245824523991E+03   -0.17475E+02   -0.16859E+02 34376   0.107E+02
DAV:   6    -0.247827716863E+03   -0.20032E+01   -0.19538E+01 34552   0.375E+01    0.410E+01
DAV:   7    -0.157613305376E+03    0.90214E+02   -0.80535E+01 29864   0.123E+02    0.260E+01
DAV:   8    -0.155694810211E+03    0.19185E+01   -0.17841E+01 34416   0.334E+01    0.137E+01
DAV:   9    -0.154488650365E+03    0.12062E+01   -0.87762E+00 32336   0.486E+01    0.877E+00
DAV:  10    -0.154937620598E+03   -0.44897E+00   -0.13225E+00 31896   0.166E+01    0.514E+00
DAV:  11    -0.154761717259E+03    0.17590E+00   -0.13179E+00 32912   0.131E+01    0.318E+00
DAV:  12    -0.154943369062E+03   -0.18165E+00   -0.25991E-01 32856   0.627E+00    0.129E+00
DAV:  13    -0.154941326881E+03    0.20422E-02   -0.64644E-02 31960   0.590E+00    0.476E-01
DAV:  14    -0.154944197877E+03   -0.28710E-02   -0.92842E-03 33664   0.121E+00    0.279E-01
DAV:  15    -0.154945628466E+03   -0.14306E-02   -0.31918E-03 33112   0.648E-01    0.163E-01
DAV:  16    -0.154946095384E+03   -0.46692E-03   -0.11624E-03 32168   0.529E-01    0.488E-02
DAV:  17    -0.154946140117E+03   -0.44733E-04   -0.18596E-04 31008   0.188E-01    0.381E-02
DAV:  18    -0.154946110360E+03    0.29757E-04   -0.11611E-04 28552   0.184E-01    0.168E-02
DAV:  19    -0.154946115454E+03   -0.50944E-05   -0.14506E-05 15984   0.660E-02
   1 F= -.15494612E+03 E0= -.15494612E+03  d E =-.765161E-13  mag=    18.0009

MnSnOF4, as DFT relaxed it:
C2/c; a 8.943, b 6.400, c 7.376, α 90.0, β 115.4, γ 90.0
Mn 4e 0.000 0.061 0.250
Sn 4b 0.000 0.500 0.000
O 4e 0.000 0.390 0.250
F 8f 0.978 0.808 0.049
F 8f 0.246 0.535 0.139
Mn has 5 O/F at 2.06–2.15 Å; Sn has 6 O/F at 1.97–2.03 Å.

The relaxation of MnSnOF4 on the coarser k-mesh, printed by the script:
step   energy/eV  volume/Å³  force/(eV/Å)  pressure/GPa  cycles
   1  -151.60381    189.543        0.3805         1.811      21
   2  -151.64048      190.5        0.0196        -0.007      14
   3  -151.64086    190.997        0.0266        -0.053      16
   4  -151.64191    190.807        0.0088        -0.002      15
   5  -151.60899    189.426        0.1157        -0.369      16
   6   -151.6422    190.618        0.0075         0.065      17

VASP's OSZICAR for MnSnOF4, on the final 5×5×4 k-mesh:
       N       E                     dE             d eps       ncg     rms          rms(c)
DAV:   1     0.281206953157E+04    0.28121E+04   -0.56228E+04 19480   0.887E+03
DAV:   2     0.727569209236E+03   -0.20845E+04   -0.19112E+04 20792   0.208E+03
DAV:   3    -0.832639185420E+01   -0.73590E+03   -0.68898E+03 21126   0.821E+02
DAV:   4    -0.174196178501E+03   -0.16587E+03   -0.16000E+03 20638   0.434E+02
DAV:   5    -0.204780568779E+03   -0.30584E+02   -0.29743E+02 21496   0.225E+02
DAV:   6    -0.209326010012E+03   -0.45454E+01   -0.44024E+01 21632   0.955E+01    0.463E+01
DAV:   7    -0.151066745565E+03    0.58259E+02   -0.57531E+01 20656   0.135E+02    0.320E+01
DAV:   8    -0.151562787018E+03   -0.49604E+00   -0.73968E+00 21480   0.529E+01    0.238E+01
DAV:   9    -0.151295570740E+03    0.26722E+00   -0.60717E+00 20552   0.673E+01    0.133E+01
DAV:  10    -0.151646149733E+03   -0.35058E+00   -0.23398E+00 20936   0.298E+01    0.683E+00
DAV:  11    -0.151688343175E+03   -0.42193E-01   -0.35200E-01 20160   0.789E+00    0.284E+00
DAV:  12    -0.151640949380E+03    0.47394E-01   -0.22293E-01 21068   0.131E+01    0.236E+00
DAV:  13    -0.151643775507E+03   -0.28261E-02   -0.43971E-02 21630   0.377E+00    0.732E-01
DAV:  14    -0.151642411990E+03    0.13635E-02   -0.11394E-02 20618   0.227E+00    0.110E+00
DAV:  15    -0.151642026038E+03    0.38595E-03   -0.20528E-03 21086   0.101E+00    0.312E-01
DAV:  16    -0.151641968811E+03    0.57227E-04   -0.11186E-03 20094   0.829E-01    0.151E-01
DAV:  17    -0.151641951326E+03    0.17485E-04   -0.18754E-04 20824   0.151E-01    0.265E-02
DAV:  18    -0.151641947797E+03    0.35293E-05   -0.90002E-06 11152   0.773E-02
   1 F= -.15164195E+03 E0= -.15164195E+03  d E =-.266986E-19  mag=    10.0001

Sn2OF6, as DFT relaxed it:
C2/m; a 15.905, b 4.029, c 7.718, α 90.0, β 104.4, γ 90.0
Sn 4i 0.127 0.000 0.300
Sn 4i 0.132 0.000 0.829
O 4i 0.406 0.500 0.955
F 4i 0.001 0.000 0.698
F 4i 0.112 0.500 0.326
F 4i 0.251 0.000 0.370
F 4i 0.368 0.500 0.432
F 4i 0.116 0.500 0.788
F 4i 0.257 0.000 0.885
Sn has 6 O/F at 1.90–2.07 Å.

The relaxation of Sn2OF6 on the coarser k-mesh, printed by the script:
step   energy/eV  volume/Å³  force/(eV/Å)  pressure/GPa  cycles
   1  -187.33535    237.652        0.5171         3.375      16
   2  -187.32717    242.434        0.4866         2.164      16
   3   -187.3974    239.345        0.0935        -0.109      15
   4  -187.39984    239.902         0.084        -0.171      14
   5  -187.40835     239.98        0.0281         0.064      13
   6  -187.40861    239.474        0.0066         0.099      14

VASP's OSZICAR for Sn2OF6, on the final 6×3×3 k-mesh:
       N       E                     dE             d eps       ncg     rms          rms(c)
DAV:   1    -0.187563013727E+03   -0.18756E+03   -0.33737E+00  9472   0.736E+01    0.450E+00
DAV:   2    -0.187400824506E+03    0.16219E+00   -0.77485E-01  9440   0.292E+01    0.160E+00
DAV:   3    -0.187405203867E+03   -0.43794E-02   -0.19817E-01  9504   0.849E+00    0.150E+00
DAV:   4    -0.187408921987E+03   -0.37181E-02   -0.34057E-02  9232   0.140E+00    0.162E+00
DAV:   5    -0.187409404563E+03   -0.48258E-03   -0.20712E-03  9288   0.715E-01    0.209E+00
DAV:   6    -0.187409688227E+03   -0.28366E-03   -0.25494E-02  8936   0.465E+00    0.123E+00
DAV:   7    -0.187409351680E+03    0.33655E-03   -0.24548E-03  9384   0.843E-01    0.105E+00
DAV:   8    -0.187408638079E+03    0.71360E-03   -0.19846E-03  8984   0.148E+00    0.318E-01
DAV:   9    -0.187408676827E+03   -0.38747E-04   -0.32836E-04  9352   0.146E-01    0.158E-01
DAV:  10    -0.187408657734E+03    0.19092E-04   -0.71747E-06  4344   0.140E-01    0.755E-02
DAV:  11    -0.187408629752E+03    0.27982E-04   -0.11653E-04  8352   0.219E-01    0.546E-02
DAV:  12    -0.187408645877E+03   -0.16126E-04   -0.26523E-06  3744   0.953E-02    0.151E-02
DAV:  13    -0.187408645689E+03    0.18804E-06   -0.12101E-05  4128   0.513E-02
   1 F= -.18740865E+03 E0= -.18740865E+03  d E =-.115090E-14

SnO2, as DFT relaxed it:
P42/mnm; a 4.747, b 4.747, c 3.201, α 90.0, β 90.0, γ 90.0
Sn 2a 0.500 0.500 0.500
O 4f 0.194 0.806 0.500
Sn has 6 O at 2.05–2.06 Å.

The relaxation of SnO2 on the coarser k-mesh, printed by the script:
step  energy/eV  volume/Å³  force/(eV/Å)  pressure/GPa  cycles
   1  -83.33598     72.544         0.046        -0.988       8
   2  -83.33777      72.13        0.0026         0.104       9

VASP's OSZICAR for SnO2, on the final 7×5×5 k-mesh:
       N       E                     dE             d eps       ncg     rms          rms(c)
DAV:   1    -0.833416118059E+02   -0.83342E+02   -0.18759E+00  4016   0.265E+01    0.229E+00
DAV:   2    -0.833385747914E+02    0.30370E-02   -0.94880E-02  3664   0.938E+00    0.171E+00
DAV:   3    -0.833402067384E+02   -0.16319E-02   -0.10046E-02  3616   0.102E+00    0.632E-01
DAV:   4    -0.833404469196E+02   -0.24018E-03   -0.78752E-04  3856   0.850E-01    0.641E-02
DAV:   5    -0.833404718799E+02   -0.24960E-04   -0.13514E-04  3952   0.106E-01    0.181E-02
DAV:   6    -0.833404690404E+02    0.28395E-05   -0.40180E-06  3328   0.112E-01    0.559E-03
DAV:   7    -0.833404681972E+02    0.84314E-06   -0.52043E-07  2208   0.148E-02
   1 F= -.83340468E+02 E0= -.83340468E+02  d E =-.139592E-38

SnF4, as DFT relaxed it:
I4/mmm; a 4.067, b 4.067, c 7.699, α 90.0, β 90.0, γ 90.0
Sn 2a 0.000 0.000 0.000
F 4e 0.000 0.000 0.755
F 4c 0.500 0.000 0.000
Sn has 6 F at 1.89–2.03 Å.

The relaxation of SnF4 on the coarser k-mesh, printed by the script:
step  energy/eV  volume/Å³  force/(eV/Å)  pressure/GPa  cycles
   1  -48.77392      69.82        0.0803        -1.944       8
   2  -48.79527     68.429        0.0442        -1.479      11
   3  -48.82837     65.892        0.0393        -0.676      11
   4    -48.841     63.399        0.1146          0.47      10
   5   -48.8415      63.66        0.0203          0.11       8

VASP's OSZICAR for SnF4, on the final 7×7×6 k-mesh:
       N       E                     dE             d eps       ncg     rms          rms(c)
DAV:   1    -0.488436211012E+02   -0.48844E+02   -0.11081E+00  9792   0.336E+01    0.158E+00
DAV:   2    -0.488415600262E+02    0.20611E-02   -0.69490E-02 10496   0.425E+00    0.113E+00
DAV:   3    -0.488412252901E+02    0.33474E-03   -0.71891E-03 10520   0.201E+00    0.453E-01
DAV:   4    -0.488414533693E+02   -0.22808E-03   -0.14096E-03 11764   0.754E-01    0.105E-01
DAV:   5    -0.488414528737E+02    0.49556E-06   -0.11507E-04 11612   0.249E-01    0.279E-02
DAV:   6    -0.488414437424E+02    0.91313E-05   -0.22524E-05 11880   0.119E-01    0.137E-02
DAV:   7    -0.488414429749E+02    0.76753E-06   -0.32001E-06  7116   0.374E-02
   1 F= -.48841443E+02 E0= -.48841443E+02  d E =-.850782E-18

MnF3, as DFT relaxed it:
C2/c; a 8.908, b 5.091, c 5.373, α 90.0, β 124.2, γ 90.0
Mn 4d 0.250 0.250 0.500
F 4e 0.000 0.650 0.750
F 8f 0.201 0.043 0.755
Mn has 6 F at 1.87–1.96 Å.

The relaxation of MnF3 on the coarser k-mesh, printed by the script:
step  energy/eV  volume/Å³  force/(eV/Å)  pressure/GPa  cycles
   1   -71.8471    109.342        0.0264        -1.186      21
   2  -71.85827    107.169        0.0337        -0.447      14
   3  -71.87564    103.162        0.0989        -0.623      15
   4   -71.8787    103.193        0.0645         0.586      14
   5  -71.88763    102.709        0.0421         0.166      15
   6  -71.89044    100.751        0.0552        -0.621      16
   7  -71.89199    100.645        0.0103         0.047      15
   8  -71.89225    100.751        0.0073         0.029      14

VASP's OSZICAR for MnF3, on the final 8×8×8 k-mesh:
       N       E                     dE             d eps       ncg     rms          rms(c)
DAV:   1     0.138073794184E+04    0.13807E+04   -0.43695E+04 46069   0.246E+03
DAV:   2     0.923491000810E+02   -0.12884E+04   -0.12068E+04 47154   0.121E+03
DAV:   3    -0.101098135855E+03   -0.19345E+03   -0.18076E+03 57973   0.456E+02
DAV:   4    -0.112305786700E+03   -0.11208E+02   -0.10816E+02 58223   0.122E+02
DAV:   5    -0.112732571073E+03   -0.42678E+00   -0.41606E+00 55384   0.200E+01
DAV:   6    -0.112762940748E+03   -0.30370E-01   -0.30075E-01 57568   0.547E+00    0.232E+01
DAV:   7    -0.745575987395E+02    0.38205E+02   -0.29384E+01 47920   0.114E+02    0.124E+01
DAV:   8    -0.718637233541E+02    0.26939E+01   -0.13370E+01 56776   0.786E+01    0.593E+00
DAV:   9    -0.719434950886E+02   -0.79772E-01   -0.51576E-01 54231   0.981E+00    0.423E+00
DAV:  10    -0.718446140508E+02    0.98881E-01   -0.66065E-01 48016   0.119E+01    0.171E+00
DAV:  11    -0.718802075607E+02   -0.35594E-01   -0.52731E-02 50168   0.505E+00    0.580E-01
DAV:  12    -0.718834108716E+02   -0.32033E-02   -0.99143E-03 54248   0.260E+00    0.272E-01
DAV:  13    -0.718852936581E+02   -0.18828E-02   -0.32824E-03 53752   0.133E+00    0.948E-02
DAV:  14    -0.718856652725E+02   -0.37161E-03   -0.38250E-04 52424   0.824E-01    0.869E-02
DAV:  15    -0.718856957163E+02   -0.30444E-04   -0.18099E-04 56648   0.261E-01    0.394E-02
DAV:  16    -0.718857107417E+02   -0.15025E-04   -0.49023E-05 52208   0.136E-01    0.176E-02
DAV:  17    -0.718857048438E+02    0.58979E-05   -0.35677E-06 27632   0.654E-02    0.970E-03
DAV:  18    -0.718857234844E+02   -0.18641E-04   -0.46082E-06 26112   0.718E-02    0.375E-03
DAV:  19    -0.718857279749E+02   -0.44905E-05   -0.10381E-06 21640   0.395E-02    0.211E-03
DAV:  20    -0.718857269123E+02    0.10626E-05   -0.12353E-06 22520   0.280E-02
   1 F= -.71885727E+02 E0= -.71884528E+02  d E =-.239870E-02  mag=     8.0000

O, as DFT relaxed it:
C2/m; a 5.628, b 3.272, c 4.215, α 90.0, β 121.6, γ 90.0
O 4i 0.521 0.500 0.156
O–O contacts of 1.21 Å.

The relaxation of O on the coarser k-mesh, printed by the script:
step  energy/eV  volume/Å³  force/(eV/Å)  pressure/GPa  cycles
   1    -11.602     37.096        1.6861          -3.3      19
   2   -11.6032     36.359        1.6812        -3.323      12
   3   -11.6108     32.084        1.4125         -2.62      13
   4  -11.61164     31.813        1.3278         3.004      12
   5  -11.62405     36.474        0.3525        -0.935      14
   6  -11.62739     34.811        0.1658        -0.515      12
   7  -11.62689     31.366        0.0635          0.44      13
   8  -11.63092     33.064        0.2554        -0.515      13
   9  -11.63252     32.194          0.31        -0.506      11
  10  -11.63317      32.34        0.2846         0.635      12
  11  -11.63546     32.888        0.1296        -0.302      12
  12  -11.63578     32.996        0.1049        -0.259      11
  13  -11.63597     33.188        0.0408        -0.013      12
  14  -11.63599     33.132        0.0681        -0.212      12
  15  -11.63602     33.067        0.0033        -0.077      12

VASP's OSZICAR for O, on the final 13×12×9 k-mesh:
       N       E                     dE             d eps       ncg     rms          rms(c)
DAV:   1     0.924235187546E+02    0.92424E+02   -0.59968E+03 53452   0.733E+02
DAV:   2    -0.907791549631E+01   -0.10150E+03   -0.86574E+02 66642   0.289E+02
DAV:   3    -0.157691580353E+02   -0.66912E+01   -0.65895E+01 77135   0.691E+01
DAV:   4    -0.158821616989E+02   -0.11300E+00   -0.11291E+00 70098   0.115E+01
DAV:   5    -0.158847937027E+02   -0.26320E-02   -0.26316E-02 74327   0.192E+00
DAV:   6    -0.158848735420E+02   -0.79839E-04   -0.79832E-04 71868   0.349E-01    0.607E+00
DAV:   7    -0.115517171239E+02    0.43332E+01   -0.76151E-01 62070   0.124E+01    0.411E+00
DAV:   8    -0.116418191329E+02   -0.90102E-01   -0.29687E-01 72993   0.553E+00    0.193E+00
DAV:   9    -0.116138669820E+02    0.27952E-01   -0.87754E-02 82262   0.281E+00    0.983E-01
DAV:  10    -0.116348087841E+02   -0.20942E-01   -0.29323E-02 63256   0.196E+00    0.320E-01
DAV:  11    -0.116356508221E+02   -0.84204E-03   -0.21245E-03 70067   0.524E-01    0.127E-01
DAV:  12    -0.116357506184E+02   -0.99796E-04   -0.32597E-04 62289   0.226E-01    0.687E-02
DAV:  13    -0.116358714025E+02   -0.12078E-03   -0.10593E-04 60684   0.107E-01    0.123E-02
DAV:  14    -0.116358758479E+02   -0.44454E-05   -0.63748E-06 76452   0.201E-02    0.783E-03
DAV:  15    -0.116358775286E+02   -0.16807E-05   -0.58867E-06 61994   0.245E-02    0.395E-03
DAV:  16    -0.116358774535E+02    0.75158E-07   -0.82432E-07 63200   0.829E-03
   1 F= -.11635877E+02 E0= -.11635877E+02  d E =-.857000E-19  mag=     2.0000

The lowest states of the two searches for MnOF2, in the potential:
group  atoms  Å³/atom  meV/atom
C2/m      24    13.76       0.0
P1        24    13.77       0.0
P21       16    13.78       0.0
P-1       24    13.75       0.0
P21/c     48    13.85       0.1
P1        24    13.86       0.1
P-1       24    13.86       0.1
P-1       32    13.80       0.1
P1        24    13.90       0.2
P21       16    13.86       0.2
P21       16    13.88       0.2
P1        16    13.80       0.2

The lowest of them:
C2/m; a 17.482, b 3.365, c 11.350, α 90.0, β 98.5, γ 90.0
Mn 4i 0.766 0.000 0.860
Mn 4i 0.595 0.500 0.833
Mn 4i 0.571 0.000 0.172
O 4i 0.682 0.500 0.551
O 4i 0.531 0.000 0.532
O 4i 0.666 0.500 0.444
F 4i 0.791 0.000 0.067
F 4i 0.807 0.500 0.773
F 4i 0.611 0.500 0.086
F 4i 0.546 0.000 0.908
F 4i 0.650 0.000 0.764
F 4i 0.523 0.500 0.255
Mn has 6 or 7 F at 2.11–2.33 Å; O–O contacts of 1.21 Å.

The lowest states of the two searches for Mn2OF6, in the potential:
group  atoms  Å³/atom  meV/atom
I-4       18    15.24       0.0
P1        18    15.42      23.6
P1        54    13.03      27.3
P1        18    13.01      28.2
P1        18    13.01      28.2
P-1       18    12.96      28.5
P-1       18    12.95      28.5
C2        18    13.88      28.8
P-1       18    13.41      43.5
P-1       18    13.70      44.2
P1        18    13.62      45.1
P1        18    13.20      45.8

The lowest of them:
P1; a 7.208, b 7.208, c 7.338, α 119.4, β 119.4, γ 90.0
Mn 0.953 0.735 0.990
Mn 0.454 0.734 0.990
Mn 0.954 0.736 0.492
Mn 0.953 0.235 0.492
O 0.636 0.167 0.854
O 0.521 0.054 0.626
F 0.659 0.676 0.264
F 0.899 0.431 0.383
F 0.011 0.042 0.605
F 0.250 0.795 0.719
F 0.622 0.029 0.218
F 0.286 0.439 0.763
F 0.885 0.402 0.719
F 0.013 0.668 0.218
F 0.258 0.789 0.099
F 0.894 0.803 0.763
F 0.021 0.067 0.264
F 0.646 0.678 0.877
Mn has 6 F at 1.82–2.08 Å; O–O contacts of 1.21 Å.

The lowest states of the two searches for SnOF2, in the potential:
group   atoms  Å³/atom  meV/atom
Cmcm        8    12.48       0.0
Cmcm        8    12.48       0.0
P21/c      16    12.70      19.0
P21/c      16    12.70      19.0
Pnma       32    12.32      20.3
P21/c      16    12.63      20.6
P-421m     16    12.32      30.7
Pc         16    13.05      33.9
Pc         16    13.06      33.9
Cm         16    11.92      38.5
Pca21      16    13.68      40.5
Pnma       16    12.05      40.6

The lowest of them:
Cmcm; a 4.071, b 12.592, c 3.895, α 90.0, β 90.0, γ 90.0
Sn 4c 0.500 0.898 0.750
O 4c 0.500 0.936 0.250
F 4c 0.000 0.906 0.750
F 4c 0.000 0.752 0.250
Sn has 6 O/F at 1.89–2.09 Å.

The lowest states of the two searches for Sn2OF6, in the potential:
group  atoms  Å³/atom  meV/atom
C2/m      18    13.20       0.0
C2/c      18    13.58       1.1
C2/c      18    13.58       1.1
Cmc21     54    13.86       3.0
Pnma      36    13.96       3.7
P-1       54    13.50       3.9
C2/m      27    13.50       3.9
P-1       18    13.22       5.4
P-1       18    13.22       5.4
P-1       18    13.22       5.5
C2/m      18    13.90       8.3
P-1       54    13.96       8.6

The lowest of them:
C2/m; a 15.947, b 4.003, c 7.680, α 90.0, β 104.2, γ 90.0
Sn 4i 0.127 0.000 0.301
Sn 4i 0.130 0.000 0.828
O 4i 0.405 0.500 0.954
F 4i 0.001 0.000 0.702
F 4i 0.113 0.500 0.326
F 4i 0.248 0.000 0.371
F 4i 0.370 0.500 0.434
F 4i 0.116 0.500 0.789
F 4i 0.253 0.000 0.881
Sn has 6 O/F at 1.88–2.05 Å.

The lowest states of the two searches for MnSnOF4, in the potential:
group  atoms  Å³/atom  meV/atom
C2/c      14    13.54       0.0
Pnma      28    13.59       1.4
P-1       14    12.95      13.1
Pnma      28    15.29      17.3
P21/c     28    13.14      18.6
P21/c     28    13.15      18.6
C2        14    12.30      20.6
C2        14    12.30      20.6
Pna21     28    13.72      25.4
Pnma      28    13.69      26.4
P21/c     28    13.83      29.0
P21/m     14    14.02      33.5

The lowest of them:
C2/c; a 8.911, b 6.396, c 7.347, α 90.0, β 115.1, γ 90.0
Mn 4e 0.000 0.060 0.750
Sn 4b 0.000 0.500 0.500
O 4e 0.000 0.394 0.750
F 8f 0.983 0.807 0.549
F 8f 0.245 0.529 0.635
Mn has 7 O/F at 2.07–2.42 Å; Sn has 6 O/F at 1.96–2.01 Å.

The lowest states of the two searches for MnSnOF5, in the potential:
group  atoms  Å³/atom  meV/atom
P31       24    12.71       0.0
P1        16    12.72       0.2
P1        16    12.73       0.2
P1        16    12.72       0.3
P1        16    12.73       0.3
P1        16    12.72       0.4
P1        16    12.72       0.4
P1        16    12.70       0.6
P1        16    12.71       0.6
P-1       16    12.71       0.6
P-1       16    12.71       0.6
P1        32    12.71       0.6

The lowest of them:
P31; a 5.071, b 5.071, c 13.694, α 90.0, β 90.0, γ 120.0
Mn 3a 0.691 0.029 0.079
Sn 3a 0.637 0.005 0.588
O 3a 0.689 0.387 0.337
F 3a 0.306 0.656 0.333
F 3a 0.042 0.021 0.331
F 3a 0.680 0.722 0.500
F 3a 0.647 0.703 0.166
F 3a 0.668 0.607 0.836
Mn has 3 O/F at 1.75–2.01 Å; Sn has 6 O/F at 1.94–2.01 Å.

The lowest states of the two searches for MnSnO2F4, in the potential:
group  atoms  Å³/atom  meV/atom
P-1       16    13.50       0.0
P1        48    13.58      11.6
P1        48    13.50      24.4
P1        48    13.50      25.1
P1        48    13.32      25.4
P21/m     32    13.05      25.7
P1        48    13.26      26.9
Pmn21     32    12.78      37.5
P1        32    13.08      43.4
P1        32    13.19      45.1
P1        32    12.68      47.0
P1        32    12.71      51.4

The lowest of them:
P-1; a 3.914, b 6.698, c 8.718, α 106.4, β 97.5, γ 94.1
Mn 2i 0.803 0.042 0.669
Sn 2i 0.260 0.386 0.091
O 2i 0.129 0.483 0.538
O 2i 0.244 0.577 0.937
F 2i 0.734 0.033 0.416
F 2i 0.157 0.136 0.900
F 2i 0.328 0.648 0.275
F 2i 0.288 0.219 0.240
Mn has 6 F at 2.09–2.19 Å; Sn has 6 O/F at 1.94–2.10 Å; O–O contacts of 1.21 Å.
